# The study of a defect in HSE06 for F1-1: KRbV3AgO9

Its self-consistent runs, the preliminary ones and those for corrections included. Energies and band edges depend on the cutoff and k-points, and different programs and functionals share no zero. A gap that is reported also takes in k-points off these meshes
| Program | Functional | Cutoff (eV) | Cell | Å³/atom | k-points | Energy (eV) | Band edges on its mesh (eV) | Pressure (GPa) | Largest force (eV/Å) |
| --- | --- | --- | --- | --- | --- | --- | --- | --- | --- |
| Our DFT code | r2scan+rvv10 | 500 | Rb4K4Ag4V12O36 | 15.633 | 6 | −105180.61372 | 5.2575 7.4076 | −0.054 | 0.0848 |
| Our DFT code | r2scan+rvv10 | 500 | Rb4K4Ag4V12O36 | 15.626 | 6 | −105180.61521 | 5.2517 7.4112 | −0.005 | 0.0039 |
| Our DFT code | r2scan+rvv10 | 500 | Rb4K4Ag4V12O36 | 15.626 | 17 | −105180.61514 | 5.2568 7.4112 | −0.005 | 0.0039 |
| Our DFT code | r2scan (the frozen core as stored) | 500 | Rb4K4Ag4V12O36 | 15.626 | 6 | −105216.85592 | 5.2610 7.4266 | 0.925 | 0.0625 |
| Our DFT code | r2scan (the frozen core as stored) | 500 | Rb4K4Ag4V12O36 | 15.626 | 17 | −105216.85585 | 5.2662 7.4266 | 0.925 | 0.0625 |
| Our DFT code | r2scan (the frozen core as stored) | 500 | Rb4K4Ag4V12O36 | 15.626 | 17 | −105216.85585 | 5.2662 7.4266 |  |  |
| Our DFT code | hse06 (the frozen core as stored) | 500 | Rb4K4Ag4V12O36 | 15.626 | 4 | −104999.70957 | 4.5416 7.8998 |  |  |
| Our DFT code | r2scan (the frozen core as stored) | 500 | Rb4K4Ag4V12O36 | 15.626 | 10 | −105216.85579 | 5.2646 7.4266 | 0.925 | 0.0625 |
| VASP | r2scan | 420 | Rb4K4Ag4V12O36 | 15.626 | 10 | −685.85038 |  | 1.157 | 0.6519 |
| VASP | r2scan+rvv10 | 420 | Rb4K4Ag4V12O36 | 15.626 | 10 | −671.27288 |  | 0.235 | 0.7070 |
| Our DFT code | r2scan | 500 | Rb4K4Ag4V12O36 | 15.626 | 6 | −105216.84298 | 5.2636 7.4302 | 0.957 | 0.0567 |
| Our DFT code | r2scan | 500 | Rb4K4Ag4V12O36 | 15.626 | 17 | −105216.84290 | 5.2687 7.4302 | 0.957 | 0.0567 |
| Our DFT code | r2scan | 500 | Rb4K4Ag4V12O36 | 15.626 | 6 | −105216.84298 | 5.2636 7.4302 |  |  |
| Our DFT code | r2scan | 500 | Rb4K4Ag4V12O36 | 15.626 | 8 | −105216.84288 | 5.2664 7.4302 |  |  |

Its other runs
| Program | Run | Functional | Cutoff or basis | Atoms | k-mesh | Charge | Energy (eV) | Levels round the gap (eV) |
| --- | --- | --- | --- | --- | --- | --- | --- | --- |
| VASP | supercell | pbesol | 300 eV | 60 | one point |  | −448.90040 | 0.274 0.281 2.007 2.076 |
| VASP | supercell | pbesol | 300 eV | 59 | one point | +2 | −442.95358 | 0.259 0.330 1.248 1.586 |
| VASP | supercell | pbesol | 300 eV | 59 | one point | +2 | −443.10838 | 0.231 0.355 1.240 1.318 |
| VASP | supercell | pbesol | 300 eV | 59 | one point | +2 | −443.14475 | 0.231 0.390 1.220 1.345 |
| VASP | supercell | pbesol | 300 eV | 59 | one point |  | −438.62223 | 0.219 0.441 1.951 1.992 |
| VASP | supercell | pbesol | 300 eV | 59 | one point |  | −438.62396 | 0.215 0.422 1.948 1.989 |
| VASP | supercell | pbesol | 300 eV | 59 | one point |  | −440.02749 | 0.362 1.825 1.943 2.091 |
| VASP | supercell | pbesol | 300 eV | 59 | one point | +1 | −441.87768 | 0.358 1.339 1.611 1.911; 0.266 0.360 1.785 1.896 |
| VASP | supercell | pbesol | 300 eV | 59 | one point | +1 | −441.87262 | 0.359 1.338 1.619 1.917; 0.265 0.362 1.798 1.907 |
| VASP | supercell | r2scan+rvv10 | 420 eV | 60 | one point |  | −671.38792 | −0.150 −0.143 1.887 1.942 |
| VASP | supercell | r2scan+rvv10 | 420 eV | 59 | one point | +2 | −664.14344 | −0.168 0.018 0.990 1.125 |
| VASP | supercell | r2scan+rvv10 | 420 eV | 59 | one point |  | −661.43885 | −0.045 1.619 1.865 1.961 |
| VASP | supercell | r2scan+rvv10 | 420 eV | 59 | one point | +1 | −663.25019 | −0.032 0.821 1.464 1.717; −0.155 −0.031 1.696 1.839 |
| VASP | supercell | pbesol | 300 eV | 60 | one point |  | −448.89478 | 0.265 0.284 2.006 2.075 |
| VASP | supercell | hse06 | 420 eV | 59 | one point | +2 | −523.53485 | −0.829 −0.615 1.372 1.546 |
| VASP | supercell | hse06 | 420 eV | 60 | one point |  | −531.64773 | −0.850 −0.842 2.341 2.402 |
| VASP | supercell | hse06 | 420 eV | 59 | one point | +1 | −522.69146 | −0.702 0.102 1.710 1.984; −0.862 −0.702 2.197 2.267 |
| VASP | supercell | hse06 | 420 eV | 59 | one point |  | −520.55565 | −0.787 1.434 2.350 2.372 |
